# Phonons of W in DFT: LuGa2W3

Calculated with VASP (r²SCAN+rVV10) and phonopy.

## The displacements

| Run | Atom | Displacement (Å) | Energy above the undisplaced cell (meV) | Restoring force over displacement (eV/Å²) | Electronic steps |
| --- | --- | --- | --- | --- | --- |
| 1 | W 1 | −0.0115 0.0115 0.0115 | 3.88 | 19.516 | 12 |
| 2 | W 1 | 0.0115 −0.0115 −0.0115 | 3.88 | 19.516 | 10 |

## The run that the report quotes

```
DAV:   4    -0.143503886689E+04    0.97109E-03   -0.41404E-03  6920   0.187E-01    0.256E+00
DAV:   5    -0.143503803885E+04    0.82804E-03   -0.34024E-03  6600   0.180E-01    0.914E-01
DAV:   6    -0.143503772969E+04    0.30916E-03   -0.11329E-03  6920   0.114E-01    0.107E+00
DAV:   7    -0.143503765165E+04    0.78038E-04   -0.11831E-04  6376   0.309E-02    0.662E-02
DAV:   8    -0.143503765940E+04   -0.77489E-05   -0.16049E-05  5984   0.112E-02    0.575E-02
DAV:   9    -0.143503766837E+04   -0.89705E-05   -0.40432E-06  5578   0.574E-03    0.320E-02
DAV:  10    -0.143503766822E+04    0.14515E-06   -0.70758E-07  3592   0.245E-03
   1 F= -.14350377E+04 E0= -.14350101E+04  d E =-.552094E-01
```

```
  FREE ENERGIE OF THE ION-ELECTRON SYSTEM (eV)
  ---------------------------------------------------
  free  energy   TOTEN  =     -1435.03766822 eV

  energy  without entropy=    -1434.98245882  energy(sigma->0) =    -1435.01006352
 POSITION                                       TOTAL-FORCE (eV/Angst)
 -----------------------------------------------------------------------------------
     -4.72919      4.72919      4.72919        -0.225346      0.225346      0.225346
     -1.58025      1.58025      1.58025         0.039810     -0.039810     -0.039810
     -3.16049      3.16049      3.16049         0.043565     -0.043565     -0.043565
      1.58025     -1.58025      1.58025         0.017283     -0.017283      0.009310
      0.00000     -0.00000      3.16049        -0.000248      0.000248     -0.044354
     -1.58025      1.58025      4.74074         0.009575     -0.009575      0.008660
      3.16049     -3.16049      3.16049         0.015740     -0.015740      0.007887
      1.58025     -1.58025      4.74074         0.009279     -0.009279      0.008402
      0.00000     -0.00000      6.32099        -0.000614      0.000614     -0.045070
      1.58025      1.58025     -1.58025         0.017283      0.009310     -0.017283
     -0.00000      3.16049      0.00000        -0.000248     -0.044354      0.000248
     -1.58025      4.74074      1.58025         0.009575      0.008660     -0.009575
      3.16049     -0.00000      0.00000         0.045070      0.000614      0.000614
      1.58025      1.58025      1.58025        -0.007887     -0.015740     -0.015740
      0.00000      3.16049      3.16049        -0.008402     -0.009279     -0.009279
      4.74074     -1.58025      1.58025        -0.008536     -0.000537     -0.000387
      3.16049      0.00000      3.16049         0.000387      0.008536     -0.000537
      1.58025      1.58025      4.74074         0.000537     -0.000387      0.008536
      3.16049      3.16049     -3.16049         0.015740      0.007887     -0.015740
      1.58025      4.74074     -1.58025         0.009279      0.008402     -0.009279
     -0.00000      6.32099      0.00000        -0.000614     -0.045070      0.000614
      4.74074      1.58025     -1.58025        -0.008536     -0.000387     -0.000537
      3.16049      3.16049      0.00000         0.000387     -0.000537      0.008536
      1.58025      4.74074      1.58025         0.000537      0.008536     -0.000387
      6.32099     -0.00000      0.00000         0.044354      0.000248      0.000248
      4.74074      1.58025      1.58025        -0.008660     -0.009575     -0.009575
      3.16049      3.16049      3.16049        -0.009310     -0.017283     -0.017283
 -----------------------------------------------------------------------------------
    total drift:                                0.000057     -0.000057     -0.000057
```

## Frequencies at the wave vectors that the supercell holds, in THz

(0.000, −0.333, 0.000): 3.87 3.96 6.01

(0.333, −0.333, −0.333): 4.50 4.50 6.72

(−0.333, −0.333, −0.333): 5.21 5.96 5.96
